# HSE06 under pressure for S1: TiBe2Se3O10

Its self-consistent runs, the preliminary ones and those for corrections included. Energies and band edges depend on the cutoff and k-points, and different programs and functionals share no zero. A gap that is reported also takes in k-points off these meshes
| Program | Functional | Cutoff (eV) | Cell | Å³/atom | k-points | Energy (eV) | Band edges on its mesh (eV) | Pressure (GPa) | Largest force (eV/Å) |
| --- | --- | --- | --- | --- | --- | --- | --- | --- | --- |
| Our DFT code | r2scan+rvv10 | 500 | Be2Ti1Se3O10 | 13.253 | 106 | −24805.95323 | 3.9363 7.7697 | −0.105 | 0.0010 |
| Our DFT code | r2scan+rvv10 | 500 | Be2Ti1Se3O10 | 13.386 | 106 | −24805.94487 | 3.8303 7.6576 | −0.571 | 0.0020 |
| Our DFT code | r2scan+rvv10 | 500 | Be2Ti1Se3O10 | 13.386 | 106 | −24805.94484 | 3.8215 7.6642 | −0.540 | 0.0013 |
| Our DFT code | r2scan+rvv10 | 500 | Be2Ti1Se3O10 | 13.386 | 106 | −24805.94698 | 3.8211 7.6265 | −0.512 | 0.0019 |
| Our DFT code | r2scan+rvv10 | 500 | Be2Ti1Se3O10 | 13.253 | 106 | −24805.94911 | 3.9428 7.7616 | −0.153 | 0.0014 |
| Our DFT code | r2scan+rvv10 | 500 | Be2Ti1Se3O10 | 13.253 | 106 | −24805.95010 | 3.9441 7.7838 | 0.065 | 0.0013 |
| Our DFT code | r2scan+rvv10 | 500 | Be2Ti1Se3O10 | 13.253 | 106 | −24805.94864 | 3.9489 7.7743 | −0.077 | 0.0015 |
| Our DFT code | r2scan+rvv10 | 500 | Be2Ti1Se3O10 | 12.990 | 106 | −24805.94666 | 4.1628 8.0098 | 0.601 | 0.0008 |
| Our DFT code | r2scan+rvv10 | 500 | Be2Ti1Se3O10 | 13.520 | 106 | −24805.94154 | 3.7157 7.5331 | −0.783 | 0.0018 |
| Our DFT code | hse06 | 500 | Be2Ti1Se3O10 | 13.253 | 19 | −24770.04616 | 3.2887 8.3887 |  |  |
| Our DFT code | r2scan+rvv10 | 500 | Be2Ti1Se3O10 | 12.990 | 31 | −24805.94666 | 4.1565 8.0213 |  |  |
| Our DFT code | r2scan+rvv10 | 500 | Be2Ti1Se3O10 | 13.253 | 31 | −24805.95323 | 3.9257 7.7819 |  |  |
| Our DFT code | r2scan+rvv10 | 500 | Be2Ti1Se3O10 | 13.520 | 31 | −24805.94157 | 3.7039 7.5451 |  |  |
| Our DFT code | hse06 | 500 | Be2Ti1Se3O10 | 12.990 | 19 | −24770.00319 | 3.5195 8.6193 |  |  |
| Our DFT code | hse06 | 500 | Be2Ti1Se3O10 | 13.253 | 19 | −24770.05804 | 3.2964 8.3846 |  |  |
| Our DFT code | hse06 | 500 | Be2Ti1Se3O10 | 13.520 | 19 | −24770.09235 | 3.0796 8.1515 |  |  |
